# Tests for magnetic moments: LiErAlPbBr9

The nominal charges in LiErAlPbBr9 are Li +1, Er +3, Al +3, Pb +2 and Br -1.

Our DFT code, spin-polarised r²SCAN+U with U in eV of Er 3.92 (matched to HSE06), polymorph F3 (state F3-1), seeded moments: free atoms (some lines and columns)
Crystal: 26 atoms, lattice volume = 825.397 Å³
Starting moments: Σ|m| = 6 μB on 2 of 26 sites
SCF iter   1: F=-98532.811573 eV  dr2=1.40e3  M=1.733 μB ∫|m|=3.284 μB
SCF iter   2: F=-99258.309296 eV  dr2=4.12e2  M=15.409 μB ∫|m|=15.531 μB
SCF iter  29: F=-99841.130548 eV  dr2=1.29e0  M=6.000 μB ∫|m|=6.111 μB
SCF iter  56: F=-99843.540102 eV  dr2=5.14e-7  M=6.000 μB ∫|m|=6.163 μB
SCF converged after 56 iterations
Magnetization: 6.0000 μB (108.0000 up, 102.0000 down)
Absolute magnetization: 6.1514 μB (∫|ρ↑−ρ↓|, with the PAW one-centre terms)
E sigma→0 (E₀):  -99843.540102 eV

Our DFT code, spin-polarised r²SCAN+U with U in eV of Er 3.87 (matched to HSE06), polymorph S9, seeded moments: free atoms (some lines and columns)
Crystal: 52 atoms, lattice volume = 1650.292 Å³
Starting moments: Σ|m| = 12 μB on 4 of 52 sites
SCF iter   1: F=-197324.612354 eV  dr2=2.53e3  M=5.898 μB ∫|m|=8.502 μB
SCF iter   2: F=-199054.135176 eV  dr2=7.33e2  M=0.056 μB ∫|m|=1.764 μB
SCF iter  39: F=-199659.083991 eV  dr2=2.36e1  M=12.000 μB ∫|m|=12.261 μB
SCF iter  77: F=-199686.916235 eV  dr2=1.12e-6  M=12.000 μB ∫|m|=12.330 μB
SCF converged after 77 iterations
Magnetization: 12.0000 μB (216.0000 up, 204.0000 down)
Absolute magnetization: 12.3060 μB (∫|ρ↑−ρ↓|, with the PAW one-centre terms)
E sigma→0 (E₀):  -199686.916235 eV

Our DFT code, spin-polarised r²SCAN+U with U in eV of Er 3.87 (matched to HSE06), polymorph S9, seeded moments: last state (some lines and columns)
Crystal: 52 atoms, lattice volume = 1650.292 Å³
Starting moments: Σ|m| = 11.82 μB on 4 of 52 sites
SCF iter   1: dr2=2.53e3  M=5.819 μB ∫|m|=8.402 μB
SCF iter   2: dr2=3.46e2  M=18.952 μB ∫|m|=19.184 μB
SCF iter  11: F=-199686.244459 eV  dr2=1.46e0  M=12.000 μB ∫|m|=12.351 μB
SCF iter  20: F=-199686.929815 eV  dr2=1.09e-5  M=12.000 μB ∫|m|=12.322 μB
SCF converged after 20 iterations
Magnetization: 12.0000 μB (216.0000 up, 204.0000 down)
Absolute magnetization: 12.2982 μB (∫|ρ↑−ρ↓|, with the PAW one-centre terms)
E sigma→0 (E₀):  -199686.929815 eV

Our DFT code, spin-polarised r²SCAN+U with U in eV of Er 3.85 (matched to HSE06), polymorph F2 (state F2-1), seeded moments: last state (some lines and columns)
Crystal: 26 atoms, lattice volume = 826.662 Å³
Starting moments: Σ|m| = 5.91 μB on 2 of 26 sites
SCF iter   1: dr2=4.24e3  M=0.855 μB ∫|m|=1.388 μB
SCF iter   2: dr2=1.73e3  M=6.286 μB ∫|m|=6.428 μB
SCF iter  12: F=-99842.913627 eV  dr2=8.64e-1  M=6.000 μB ∫|m|=6.234 μB
SCF iter  22: F=-99843.510047 eV  dr2=1.68e-6  M=6.000 μB ∫|m|=6.155 μB
SCF converged after 22 iterations
Magnetization: 6.0000 μB (108.0000 up, 102.0000 down)
Absolute magnetization: 6.1434 μB (∫|ρ↑−ρ↓|, with the PAW one-centre terms)
E sigma→0 (E₀):  -99843.510047 eV

Our DFT code, spin-polarised r²SCAN+U with U in eV of Er 3.87 (matched to HSE06), polymorph S13, seeded moments: last state (some lines and columns)
Crystal: 26 atoms, lattice volume = 826.098 Å³
Starting moments: Σ|m| = 5.9 μB on 2 of 26 sites
SCF iter   1: dr2=1.34e3  M=2.589 μB ∫|m|=3.855 μB
SCF iter   2: dr2=1.59e2  M=9.790 μB ∫|m|=9.898 μB
SCF iter  10: F=-99843.360335 eV  dr2=3.04e-1  M=6.000 μB ∫|m|=6.173 μB
SCF iter  19: F=-99843.481362 eV  dr2=8.98e-7  M=6.000 μB ∫|m|=6.161 μB
SCF converged after 19 iterations
Magnetization: 6.0000 μB (108.0000 up, 102.0000 down)
Absolute magnetization: 6.1487 μB (∫|ρ↑−ρ↓|, with the PAW one-centre terms)
E sigma→0 (E₀):  -99843.481362 eV

Our DFT code, spin-polarised r²SCAN+U with U in eV of Er 3.9 (matched to HSE06), polymorph S16, seeded moments: free atoms (some lines and columns)
Crystal: 26 atoms, lattice volume = 830.633 Å³
Starting moments: Σ|m| = 6 μB on 2 of 26 sites
SCF iter   1: F=-98601.960494 eV  dr2=1.32e3  M=2.735 μB ∫|m|=3.714 μB
SCF iter   2: F=-99289.853139 eV  dr2=3.86e2  M=15.463 μB ∫|m|=15.558 μB
SCF iter  14: F=-98587.667271 eV  dr2=1.08e3  M=5.984 μB ∫|m|=6.298 μB
SCF iter  27: F=-99843.463677 eV  dr2=1.95e-8  M=6.000 μB ∫|m|=6.153 μB
SCF converged after 27 iterations
Magnetization: 6.0000 μB (108.0000 up, 102.0000 down)
Absolute magnetization: 6.1415 μB (∫|ρ↑−ρ↓|, with the PAW one-centre terms)
E sigma→0 (E₀):  -99843.463677 eV

Our DFT code, spin-polarised r²SCAN+U with U in eV of Er 3.9 (matched to HSE06), polymorph S16, seeded moments: last state (some lines and columns)
Crystal: 26 atoms, lattice volume = 830.633 Å³
Starting moments: Σ|m| = 5.9 μB on 2 of 26 sites
SCF iter   1: dr2=1.33e3  M=2.623 μB ∫|m|=3.674 μB
SCF iter   2: dr2=1.97e2  M=10.639 μB ∫|m|=10.717 μB
SCF iter  11: F=-99842.945041 eV  dr2=1.06e0  M=6.000 μB ∫|m|=6.168 μB
SCF iter  20: F=-99843.458620 eV  dr2=6.73e-6  M=6.000 μB ∫|m|=6.155 μB
SCF converged after 20 iterations
Magnetization: 6.0000 μB (108.0000 up, 102.0000 down)
Absolute magnetization: 6.1436 μB (∫|ρ↑−ρ↓|, with the PAW one-centre terms)
E sigma→0 (E₀):  -99843.458620 eV

